# A search for the first reaction for F2-1: ZrTa2In3F23

Its self-consistent runs, the preliminary ones and those for corrections included. Energies and band edges depend on the cutoff and k-points, and different programs and functionals share no zero
| Program | Functional | Cutoff (eV) | Cell | Å³/atom | k-points | Energy (eV) | Pressure (GPa) | Largest force (eV/Å) |
| --- | --- | --- | --- | --- | --- | --- | --- | --- |
| VASP | r2scan+rvv10 (spin) | 500 | In2F6 | 14.579 | 10 | −83.92895 |  | 0.0015 |
| VASP | r2scan+rvv10 | 600 | In2F6 | 13.988 | 6 | −83.92768 | −0.012 | 0.0068 |
| VASP | r2scan+rvv10 | 600 | In2F6 | 13.988 | 28 | −83.92786 | −0.014 | 0.0053 |
| VASP | r2scan+rvv10 (spin) | 500 | Ta4F20 | 15.264 | 8 | −342.43055 |  | 0.1129 |
| VASP | r2scan+rvv10 | 600 | Ta4F20 | 13.170 | 6 | −342.61876 | 0.038 | 0.0052 |
| VASP | r2scan+rvv10 | 600 | Ta4F20 | 13.170 | 24 | −342.61933 | 0.047 | 0.0048 |
| VASP | r2scan+rvv10 (spin) | 500 | Zr6In2F30 | 12.438 | 6 | −420.26617 |  | 0.0765 |
| VASP | r2scan+rvv10 | 600 | Zr6In2F30 | 12.275 | 4 | −420.28936 | −0.034 | 0.0046 |
| VASP | r2scan+rvv10 | 600 | Zr6In2F30 | 12.275 | 12 | −420.28766 | −0.033 | 0.0045 |
| VASP | r2scan+rvv10 (spin) | 500 | In4F12 | 11.541 | 10 | −167.97081 |  | 0.0857 |
| VASP | r2scan+rvv10 | 600 | In4F12 | 11.228 | 10 | −167.97014 | −0.034 | 0.0046 |
| VASP | r2scan+rvv10 | 600 | In4F12 | 11.228 | 30 | −167.97254 | 0.016 | 0.0064 |
| VASP | r2scan+rvv10 (spin) | 500 | Ag8In1 | 17.855 | 9 | −172.01189 |  | 0.0465 |
| VASP | r2scan+rvv10 | 600 | Ag8In1 | 17.455 | 9 | −172.19340 | 0.113 | 0.0025 |
| VASP | r2scan+rvv10 (spin) | 500 | Ag8In1 | 17.455 | 26 | −172.41733 |  | 0.0200 |
| VASP | r2scan+rvv10 | 500 | Ag8In1 | 17.455 | 26 | −172.41733 |  | 0.0229 |
| VASP | r2scan+rvv10 | 600 | Ag8In1 | 17.455 | 42 | −172.57181 | −0.062 | 0.0118 |
| VASP | r2scan+rvv10 (spin) | 500 | Ta2Ag2F12 | 14.603 | 6 | −220.21681 |  | 0.0611 |
| VASP | r2scan+rvv10 | 600 | Ta2Ag2F12 | 14.314 | 6 | −220.21673 | 0.010 | 0.0041 |
| VASP | r2scan+rvv10 | 600 | Ta2Ag2F12 | 14.314 | 18 | −220.21609 | 0.033 | 0.0044 |
